# Thermal expansion and heat capacity: Ca3Sc2P4O16, polymorph S9

The nominal charges in Ca3Sc2P4O16 are Ca +2, Sc +3, P +5 and O -2.

Thermal expansion and heat capacity of polymorph S9, from harmonic phonons in the learned potential
| At 300 K | Value | Error bar | The bar covers |
| --- | --- | --- | --- |
| Volume expansion, first order (10⁻⁶/K) | 12.3 | ±1.7 | supercell, mesh and strain; the two theories |
| Volume expansion, quasi-harmonic over volume (10⁻⁶/K) | 13.9 | ±1.7 | the two theories; the fit's range |
| Grüneisen parameter, αBV/Cv | 0.50 | ±0.07 | supercell, mesh and strain; the two theories |
| Cp (J/(K mol of atoms)) | 16.54 | ±0.03 | supercell, mesh and strain; the expansion's bar |
| Vibrational entropy (J/(K mol of atoms)) | 16.51 | ±0.04 | supercell, mesh and strain |
| Static bulk modulus (GPa) | 87.3 | ±0.2 | supercell, mesh and strain |
| Bulk modulus, quasi-harmonic over volume (GPa) | 84.9 | ±0.4 | the fit's range |
| Cp (J/(g K)) | 0.701 | ±0.001 | supercell, mesh and strain; the expansion's bar |
| Debye temperature of the hot limit, from the mean square frequency (K) | 1098 | not calculated | nothing |

Linear expansion of S9 at 300 K, to first order (10⁻⁶/K)
| Run | Along a | Along b | Along c | Least principal value | Middle | Greatest |
| --- | --- | --- | --- | --- | --- | --- |
| Main | −0.9 | −0.1 | 13.2 | −4.5 | −1.9 | 18.7 |
| Repeated with other settings | −1.3 | −1.1 | 13.7 | −7.4 | −2.7 | 21.7 |

Against temperature
| T (K) | Volume expansion, first order (10⁻⁶/K) | Volume expansion, quasi-harmonic over volume (10⁻⁶/K) | Cp, first order (J/(g K)) | Bulk modulus, quasi-harmonic over volume (GPa) |
| --- | --- | --- | --- | --- |
| 100 | 2.6 | 3.6 | 0.279 | 86.0 |
| 200 | 8.9 | 10.3 | 0.541 | 85.5 |
| 300 | 12.3 | 13.9 | 0.701 | 84.9 |
| 400 | 14.2 | 16.1 | 0.806 | 84.4 |
| 600 | 16.2 | 18.5 | 0.924 | 83.2 |
| 900 | 17.5 | 20.3 | 1.001 | 81.4 |

Sources of the error bar on the first-order volume expansion of S9, added in quadrature
| Source | Arithmetic | Change (10⁻⁶/K) |
| --- | --- | --- |
| supercell, mesh and strain | 11.69 − 12.26 | −0.57 |
| the two theories | 13.91 − 12.26 | 1.65 |

Limits and warnings
No bar covers anharmonicity beyond the quasi-harmonic level or the functional's error.
With the force constants interpolated between the supercell's own wave vectors, S9 has imaginary modes down to 0.42i THz, which are left out of any sum that meets them. At q = (1/2, 3/8, 0) in the conventional cell's reciprocal axes, interpolation gives 0.42i THz, and a supercell that holds that wave vector gives 0.34i THz. So the structure may distort when cold, and values that hang on the lowest modes are unsure.
For Ca in S9 45% of the rms force isn't harmonic at 600 K, so that element's motion is rough from there.
No separate long-range electric term is added to the phonons, so the splitting of longitudinal from transverse optical modes is missing at Γ and rough near it.
Values above room temperature assume that the phase survives.

Wall time and hardware
The relaxation and the phonons at rest, under strain and at each volume, with their tests, in the learned potential, for S9 (50 atoms in the cell): 429 s on one H100 and 20 CPU cores, both shared with up to five other calculations.
